# Phonons of S370 in DFT: Hg3Bi5Cl28

Calculated with VASP (r²SCAN+rVV10) and phonopy.

## The displacements

| Run | Atom | Displacement (Å) | Energy above the undisplaced cell (meV) | Restoring force over displacement (eV/Å²) | Electronic steps |
| --- | --- | --- | --- | --- | --- |
| 1 | Cl 1 | −0.0037 −0.0197 −0.0000 | 0.65 | 3.174 | 22 |
| 2 | Cl 1 | −0.0200 −0.0001 −0.0001 | 0.94 | 4.658 | 22 |
| 3 | Cl 1 | −0.0080 −0.0037 −0.0180 | 0.66 | 3.238 | 22 |
| 4 | Cl 2 | −0.0037 −0.0197 −0.0000 | 2.04 | 9.681 | 23 |
| 5 | Cl 2 | −0.0200 −0.0001 −0.0001 | 0.60 | 2.722 | 22 |
| 6 | Cl 2 | −0.0080 −0.0037 −0.0180 | 0.54 | 2.263 | 22 |
| 7 | Cl 3 | −0.0037 −0.0197 −0.0000 | 0.28 | 1.750 | 23 |
| 8 | Cl 3 | −0.0200 −0.0001 −0.0001 | 0.85 | 4.218 | 23 |
| 9 | Cl 3 | −0.0080 −0.0037 −0.0180 | 0.30 | 1.639 | 23 |
| 10 | Cl 4 | −0.0037 −0.0197 −0.0000 | 0.60 | 3.331 | 22 |
| 11 | Cl 4 | −0.0200 −0.0001 −0.0001 | 1.52 | 7.118 | 23 |
| 12 | Cl 4 | −0.0080 −0.0037 −0.0180 | 1.16 | 5.388 | 23 |
| 13 | Cl 5 | −0.0037 −0.0197 −0.0000 | 0.89 | 4.886 | 22 |
| 14 | Cl 5 | −0.0200 −0.0001 −0.0001 | 0.70 | 4.142 | 23 |
| 15 | Cl 5 | −0.0080 −0.0037 −0.0180 | 0.73 | 4.257 | 22 |
| 16 | Cl 6 | −0.0037 −0.0197 −0.0000 | 0.51 | 2.518 | 22 |
| 17 | Cl 6 | −0.0200 −0.0001 −0.0001 | 1.38 | 7.494 | 22 |
| 18 | Cl 6 | −0.0080 −0.0037 −0.0180 | 0.71 | 3.717 | 22 |
| 19 | Cl 7 | −0.0037 −0.0197 −0.0000 | 0.35 | 1.915 | 23 |
| 20 | Cl 7 | −0.0200 −0.0001 −0.0001 | 1.49 | 7.127 | 23 |
| 21 | Cl 7 | −0.0080 −0.0037 −0.0180 | 0.70 | 3.178 | 22 |
| 22 | Cl 8 | −0.0037 −0.0197 −0.0000 | 1.62 | 8.372 | 22 |
| 23 | Cl 8 | −0.0200 −0.0001 −0.0001 | 0.41 | 2.467 | 22 |
| 24 | Cl 8 | −0.0080 −0.0037 −0.0180 | 0.53 | 2.390 | 22 |
| 25 | Cl 9 | −0.0037 −0.0197 −0.0000 | 1.94 | 8.094 | 22 |
| 26 | Cl 9 | −0.0200 −0.0001 −0.0001 | 1.35 | 5.977 | 22 |
| 27 | Cl 9 | −0.0080 −0.0037 −0.0180 | 1.78 | 7.253 | 22 |
| 28 | Cl 10 | −0.0037 −0.0197 −0.0000 | 1.49 | 7.189 | 23 |
| 29 | Cl 10 | −0.0200 −0.0001 −0.0001 | 1.33 | 6.041 | 22 |
| 30 | Cl 10 | −0.0080 −0.0037 −0.0180 | 1.30 | 7.209 | 23 |
| 31 | Cl 11 | −0.0037 −0.0197 −0.0000 | 1.18 | 6.357 | 22 |
| 32 | Cl 11 | −0.0200 −0.0001 −0.0001 | 0.64 | 3.146 | 23 |
| 33 | Cl 11 | −0.0080 −0.0037 −0.0180 | 0.60 | 2.926 | 23 |
| 34 | Cl 12 | −0.0037 −0.0197 −0.0000 | 1.93 | 10.394 | 22 |
| 35 | Cl 12 | −0.0200 −0.0001 −0.0001 | 0.52 | 3.080 | 23 |
| 36 | Cl 12 | −0.0080 −0.0037 −0.0180 | 0.51 | 3.011 | 23 |
| 37 | Cl 13 | −0.0037 −0.0197 −0.0000 | 1.95 | 8.947 | 22 |
| 38 | Cl 13 | −0.0200 −0.0001 −0.0001 | 1.02 | 5.248 | 22 |
| 39 | Cl 13 | −0.0080 −0.0037 −0.0180 | 0.40 | 1.427 | 22 |
| 40 | Cl 14 | −0.0037 −0.0197 −0.0000 | 1.82 | 9.714 | 22 |
| 41 | Cl 14 | −0.0200 −0.0001 −0.0001 | 1.12 | 5.638 | 22 |
| 42 | Cl 14 | −0.0080 −0.0037 −0.0180 | 0.31 | 1.401 | 22 |
| 43 | Cl 15 | −0.0037 −0.0197 −0.0000 | 1.42 | 6.720 | 22 |
| 44 | Cl 15 | −0.0200 −0.0001 −0.0001 | 0.60 | 3.259 | 23 |
| 45 | Cl 15 | −0.0080 −0.0037 −0.0180 | 0.48 | 2.046 | 23 |
| 46 | Cl 16 | −0.0037 −0.0197 −0.0000 | 1.98 | 8.869 | 22 |
| 47 | Cl 16 | −0.0200 −0.0001 −0.0001 | 0.72 | 2.970 | 22 |
| 48 | Cl 16 | −0.0080 −0.0037 −0.0180 | 0.41 | 1.903 | 22 |
| 49 | Cl 17 | −0.0037 −0.0197 −0.0000 | 0.65 | 3.206 | 23 |
| 50 | Cl 17 | −0.0200 −0.0001 −0.0001 | 0.46 | 2.496 | 22 |
| 51 | Cl 17 | −0.0080 −0.0037 −0.0180 | 0.70 | 3.190 | 22 |
| 52 | Cl 18 | −0.0037 −0.0197 −0.0000 | 1.44 | 6.768 | 22 |
| 53 | Cl 18 | −0.0200 −0.0001 −0.0001 | 0.48 | 2.002 | 22 |
| 54 | Cl 18 | −0.0080 −0.0037 −0.0180 | 0.29 | 1.628 | 22 |
| 55 | Cl 19 | −0.0037 −0.0197 −0.0000 | 0.29 | 1.356 | 22 |
| 56 | Cl 19 | −0.0200 −0.0001 −0.0001 | 1.11 | 6.190 | 23 |
| 57 | Cl 19 | −0.0080 −0.0037 −0.0180 | 0.88 | 5.273 | 22 |
| 58 | Cl 20 | −0.0037 −0.0197 −0.0000 | 0.85 | 4.870 | 23 |
| 59 | Cl 20 | −0.0200 −0.0001 −0.0001 | 0.92 | 4.084 | 22 |
| 60 | Cl 20 | −0.0080 −0.0037 −0.0180 | 1.04 | 4.799 | 23 |
| 61 | Cl 21 | −0.0037 −0.0197 −0.0000 | 1.22 | 5.302 | 23 |
| 62 | Cl 21 | −0.0200 −0.0001 −0.0001 | 0.62 | 3.495 | 22 |
| 63 | Cl 21 | −0.0080 −0.0037 −0.0180 | 0.96 | 4.840 | 22 |
| 64 | Cl 22 | −0.0037 −0.0197 −0.0000 | 0.75 | 4.158 | 23 |
| 65 | Cl 22 | −0.0200 −0.0001 −0.0001 | 0.90 | 4.828 | 22 |
| 66 | Cl 22 | −0.0080 −0.0037 −0.0180 | 0.24 | 1.437 | 23 |
| 67 | Cl 23 | −0.0037 −0.0197 −0.0000 | 1.08 | 5.011 | 23 |
| 68 | Cl 23 | −0.0200 −0.0001 −0.0001 | 0.81 | 3.617 | 22 |
| 69 | Cl 23 | −0.0080 −0.0037 −0.0180 | 0.55 | 2.588 | 22 |
| 70 | Cl 24 | −0.0037 −0.0197 −0.0000 | 0.91 | 4.653 | 22 |
| 71 | Cl 24 | −0.0200 −0.0001 −0.0001 | 0.79 | 3.470 | 22 |
| 72 | Cl 24 | −0.0080 −0.0037 −0.0180 | 1.07 | 4.855 | 23 |
| 73 | Cl 25 | −0.0037 −0.0197 −0.0000 | 0.24 | 1.194 | 23 |
| 74 | Cl 25 | −0.0200 −0.0001 −0.0001 | 1.16 | 5.244 | 22 |
| 75 | Cl 25 | −0.0080 −0.0037 −0.0180 | 0.98 | 4.451 | 22 |
| 76 | Cl 26 | −0.0037 −0.0197 −0.0000 | 0.60 | 2.961 | 22 |
| 77 | Cl 26 | −0.0200 −0.0001 −0.0001 | 0.44 | 2.577 | 23 |
| 78 | Cl 26 | −0.0080 −0.0037 −0.0180 | 0.67 | 3.187 | 22 |
| 79 | Cl 27 | −0.0037 −0.0197 −0.0000 | 0.86 | 3.603 | 23 |
| 80 | Cl 27 | −0.0200 −0.0001 −0.0001 | 0.33 | 1.628 | 22 |
| 81 | Cl 27 | −0.0080 −0.0037 −0.0180 | 0.51 | 2.720 | 22 |
| 82 | Cl 28 | −0.0037 −0.0197 −0.0000 | 0.99 | 5.908 | 23 |
| 83 | Cl 28 | −0.0200 −0.0001 −0.0001 | 0.13 | 1.115 | 22 |
| 84 | Cl 28 | −0.0080 −0.0037 −0.0180 | 0.63 | 4.098 | 23 |
| 85 | Hg 29 | −0.0037 −0.0197 −0.0000 | 4.06 | 20.230 | 22 |
| 86 | Hg 29 | −0.0200 −0.0001 −0.0001 | 0.41 | 2.248 | 23 |
| 87 | Hg 29 | −0.0080 −0.0037 −0.0180 | 0.68 | 3.466 | 22 |
| 88 | Hg 30 | −0.0037 −0.0197 −0.0000 | 2.56 | 12.606 | 22 |
| 89 | Hg 30 | −0.0200 −0.0001 −0.0001 | 0.48 | 2.188 | 22 |
| 90 | Hg 30 | −0.0080 −0.0037 −0.0180 | 0.76 | 3.417 | 22 |
| 91 | Hg 31 | −0.0037 −0.0197 −0.0000 | 2.56 | 13.884 | 22 |
| 92 | Hg 31 | −0.0200 −0.0001 −0.0001 | 1.64 | 9.251 | 22 |
| 93 | Hg 31 | −0.0080 −0.0037 −0.0180 | 2.53 | 13.710 | 23 |
| 94 | Bi 32 | −0.0037 −0.0197 −0.0000 | 1.33 | 6.736 | 22 |
| 95 | Bi 32 | −0.0200 −0.0001 −0.0001 | 1.64 | 8.182 | 23 |
| 96 | Bi 32 | −0.0080 −0.0037 −0.0180 | 1.62 | 8.831 | 23 |
| 97 | Bi 33 | −0.0037 −0.0197 −0.0000 | 1.72 | 8.537 | 23 |
| 98 | Bi 33 | −0.0200 −0.0001 −0.0001 | 1.54 | 6.849 | 22 |
| 99 | Bi 33 | −0.0080 −0.0037 −0.0180 | 1.34 | 6.272 | 23 |
| 100 | Bi 34 | −0.0037 −0.0197 −0.0000 | 1.71 | 8.492 | 23 |
| 101 | Bi 34 | −0.0200 −0.0001 −0.0001 | 1.37 | 6.075 | 22 |
| 102 | Bi 34 | −0.0080 −0.0037 −0.0180 | 1.48 | 6.982 | 23 |
| 103 | Bi 35 | −0.0037 −0.0197 −0.0000 | 1.84 | 10.332 | 22 |
| 104 | Bi 35 | −0.0200 −0.0001 −0.0001 | 1.15 | 6.956 | 23 |
| 105 | Bi 35 | −0.0080 −0.0037 −0.0180 | 1.32 | 7.188 | 23 |
| 106 | Bi 36 | −0.0037 −0.0197 −0.0000 | 1.89 | 8.849 | 23 |
| 107 | Bi 36 | −0.0200 −0.0001 −0.0001 | 1.38 | 7.158 | 23 |
| 108 | Bi 36 | −0.0080 −0.0037 −0.0180 | 1.84 | 9.545 | 23 |
| 109 | Cl 1 | 0.0037 0.0197 0.0000 | 0.59 | 3.048 | 23 |
| 110 | Cl 1 | 0.0200 0.0001 0.0001 | 0.90 | 4.508 | 22 |
| 111 | Cl 1 | 0.0080 0.0037 0.0180 | 0.64 | 3.226 | 23 |
| 112 | Cl 2 | 0.0037 0.0197 0.0000 | 2.01 | 10.584 | 22 |
| 113 | Cl 2 | 0.0200 0.0001 0.0001 | 0.49 | 2.672 | 23 |
| 114 | Cl 2 | 0.0080 0.0037 0.0180 | 0.36 | 2.201 | 22 |
| 115 | Cl 3 | 0.0037 0.0197 0.0000 | 0.44 | 1.830 | 22 |
| 116 | Cl 3 | 0.0200 0.0001 0.0001 | 0.88 | 4.442 | 22 |
| 117 | Cl 3 | 0.0080 0.0037 0.0180 | 0.38 | 1.738 | 23 |
| 118 | Cl 4 | 0.0037 0.0197 0.0000 | 0.76 | 3.446 | 22 |
| 119 | Cl 4 | 0.0200 0.0001 0.0001 | 1.40 | 7.445 | 22 |
| 120 | Cl 4 | 0.0080 0.0037 0.0180 | 1.03 | 5.574 | 22 |
| 121 | Cl 5 | 0.0037 0.0197 0.0000 | 1.03 | 4.750 | 22 |
| 122 | Cl 5 | 0.0200 0.0001 0.0001 | 0.94 | 4.091 | 23 |
| 123 | Cl 5 | 0.0080 0.0037 0.0180 | 0.93 | 4.074 | 22 |
| 124 | Cl 6 | 0.0037 0.0197 0.0000 | 0.52 | 2.670 | 23 |
| 125 | Cl 6 | 0.0200 0.0001 0.0001 | 1.56 | 7.238 | 22 |
| 126 | Cl 6 | 0.0080 0.0037 0.0180 | 0.74 | 3.521 | 22 |
| 127 | Cl 7 | 0.0037 0.0197 0.0000 | 0.43 | 1.942 | 22 |
| 128 | Cl 7 | 0.0200 0.0001 0.0001 | 1.41 | 7.363 | 22 |
| 129 | Cl 7 | 0.0080 0.0037 0.0180 | 0.61 | 3.371 | 23 |
| 130 | Cl 8 | 0.0037 0.0197 0.0000 | 1.60 | 7.728 | 22 |
| 131 | Cl 8 | 0.0200 0.0001 0.0001 | 0.57 | 2.415 | 23 |
| 132 | Cl 8 | 0.0080 0.0037 0.0180 | 0.42 | 2.344 | 23 |
| 133 | Cl 9 | 0.0037 0.0197 0.0000 | 1.40 | 8.565 | 22 |
| 134 | Cl 9 | 0.0200 0.0001 0.0001 | 1.06 | 6.029 | 23 |
| 135 | Cl 9 | 0.0080 0.0037 0.0180 | 1.19 | 7.580 | 22 |
| 136 | Cl 10 | 0.0037 0.0197 0.0000 | 1.33 | 6.936 | 22 |
| 137 | Cl 10 | 0.0200 0.0001 0.0001 | 1.06 | 5.912 | 22 |
| 138 | Cl 10 | 0.0080 0.0037 0.0180 | 1.51 | 6.810 | 23 |
| 139 | Cl 11 | 0.0037 0.0197 0.0000 | 1.45 | 6.864 | 22 |
| 140 | Cl 11 | 0.0200 0.0001 0.0001 | 0.61 | 3.072 | 22 |
| 141 | Cl 11 | 0.0080 0.0037 0.0180 | 0.56 | 2.883 | 22 |
| 142 | Cl 12 | 0.0037 0.0197 0.0000 | 2.04 | 9.520 | 22 |
| 143 | Cl 12 | 0.0200 0.0001 0.0001 | 0.71 | 3.056 | 22 |
| 144 | Cl 12 | 0.0080 0.0037 0.0180 | 0.70 | 3.030 | 22 |
| 145 | Cl 13 | 0.0037 0.0197 0.0000 | 1.50 | 8.352 | 23 |
| 146 | Cl 13 | 0.0200 0.0001 0.0001 | 1.07 | 5.215 | 23 |
| 147 | Cl 13 | 0.0080 0.0037 0.0180 | 0.19 | 1.522 | 22 |
| 148 | Cl 14 | 0.0037 0.0197 0.0000 | 2.17 | 10.276 | 22 |
| 149 | Cl 14 | 0.0200 0.0001 0.0001 | 1.16 | 5.808 | 22 |
| 150 | Cl 14 | 0.0080 0.0037 0.0180 | 0.29 | 1.577 | 22 |
| 151 | Cl 15 | 0.0037 0.0197 0.0000 | 1.15 | 6.208 | 22 |
| 152 | Cl 15 | 0.0200 0.0001 0.0001 | 0.66 | 3.099 | 22 |
| 153 | Cl 15 | 0.0080 0.0037 0.0180 | 0.34 | 2.105 | 22 |
| 154 | Cl 16 | 0.0037 0.0197 0.0000 | 1.72 | 9.641 | 22 |
| 155 | Cl 16 | 0.0200 0.0001 0.0001 | 0.47 | 3.025 | 22 |
| 156 | Cl 16 | 0.0080 0.0037 0.0180 | 0.33 | 1.830 | 22 |
| 157 | Cl 17 | 0.0037 0.0197 0.0000 | 0.62 | 3.288 | 22 |
| 158 | Cl 17 | 0.0200 0.0001 0.0001 | 0.55 | 2.557 | 22 |
| 159 | Cl 17 | 0.0080 0.0037 0.0180 | 0.61 | 3.367 | 22 |
| 160 | Cl 18 | 0.0037 0.0197 0.0000 | 1.37 | 7.273 | 22 |
| 161 | Cl 18 | 0.0200 0.0001 0.0001 | 0.32 | 2.041 | 23 |
| 162 | Cl 18 | 0.0080 0.0037 0.0180 | 0.36 | 1.641 | 22 |
| 163 | Cl 19 | 0.0037 0.0197 0.0000 | 0.27 | 1.444 | 23 |
| 164 | Cl 19 | 0.0200 0.0001 0.0001 | 1.32 | 5.952 | 22 |
| 165 | Cl 19 | 0.0080 0.0037 0.0180 | 1.19 | 5.065 | 23 |
| 166 | Cl 20 | 0.0037 0.0197 0.0000 | 1.07 | 4.733 | 22 |
| 167 | Cl 20 | 0.0200 0.0001 0.0001 | 0.69 | 3.958 | 22 |
| 168 | Cl 20 | 0.0080 0.0037 0.0180 | 0.86 | 4.700 | 22 |
| 169 | Cl 21 | 0.0037 0.0197 0.0000 | 0.93 | 5.448 | 22 |
| 170 | Cl 21 | 0.0200 0.0001 0.0001 | 0.80 | 3.609 | 23 |
| 171 | Cl 21 | 0.0080 0.0037 0.0180 | 0.99 | 4.878 | 23 |
| 172 | Cl 22 | 0.0037 0.0197 0.0000 | 0.88 | 3.970 | 23 |
| 173 | Cl 22 | 0.0200 0.0001 0.0001 | 1.01 | 4.765 | 22 |
| 174 | Cl 22 | 0.0080 0.0037 0.0180 | 0.35 | 1.520 | 22 |
| 175 | Cl 23 | 0.0037 0.0197 0.0000 | 0.97 | 5.254 | 22 |
| 176 | Cl 23 | 0.0200 0.0001 0.0001 | 0.67 | 3.731 | 22 |
| 177 | Cl 23 | 0.0080 0.0037 0.0180 | 0.49 | 2.585 | 23 |
| 178 | Cl 24 | 0.0037 0.0197 0.0000 | 0.98 | 4.782 | 22 |
| 179 | Cl 24 | 0.0200 0.0001 0.0001 | 0.60 | 3.522 | 22 |
| 180 | Cl 24 | 0.0080 0.0037 0.0180 | 0.92 | 5.137 | 22 |
| 181 | Cl 25 | 0.0037 0.0197 0.0000 | 0.26 | 1.334 | 22 |
| 182 | Cl 25 | 0.0200 0.0001 0.0001 | 0.99 | 5.443 | 23 |
| 183 | Cl 25 | 0.0080 0.0037 0.0180 | 0.83 | 4.582 | 22 |
| 184 | Cl 26 | 0.0037 0.0197 0.0000 | 0.59 | 2.964 | 23 |
| 185 | Cl 26 | 0.0200 0.0001 0.0001 | 0.60 | 2.594 | 23 |
| 186 | Cl 26 | 0.0080 0.0037 0.0180 | 0.63 | 3.295 | 22 |
| 187 | Cl 27 | 0.0037 0.0197 0.0000 | 0.62 | 3.739 | 22 |
| 188 | Cl 27 | 0.0200 0.0001 0.0001 | 0.27 | 1.488 | 22 |
| 189 | Cl 27 | 0.0080 0.0037 0.0180 | 0.57 | 2.728 | 23 |
| 190 | Cl 28 | 0.0037 0.0197 0.0000 | 1.35 | 5.716 | 23 |
| 191 | Cl 28 | 0.0200 0.0001 0.0001 | 0.31 | 1.023 | 22 |
| 192 | Cl 28 | 0.0080 0.0037 0.0180 | 1.04 | 4.219 | 22 |
| 193 | Hg 29 | 0.0037 0.0197 0.0000 | 4.02 | 20.143 | 23 |
| 194 | Hg 29 | 0.0200 0.0001 0.0001 | 0.48 | 2.196 | 22 |
| 195 | Hg 29 | 0.0080 0.0037 0.0180 | 0.68 | 3.365 | 22 |
| 196 | Hg 30 | 0.0037 0.0197 0.0000 | 2.47 | 12.561 | 23 |
| 197 | Hg 30 | 0.0200 0.0001 0.0001 | 0.41 | 2.244 | 23 |
| 198 | Hg 30 | 0.0080 0.0037 0.0180 | 0.62 | 3.434 | 23 |
| 199 | Hg 31 | 0.0037 0.0197 0.0000 | 2.95 | 13.709 | 23 |
| 200 | Hg 31 | 0.0200 0.0001 0.0001 | 2.08 | 9.345 | 22 |
| 201 | Hg 31 | 0.0080 0.0037 0.0180 | 2.94 | 13.635 | 22 |
| 202 | Bi 32 | 0.0037 0.0197 0.0000 | 1.33 | 6.557 | 22 |
| 203 | Bi 32 | 0.0200 0.0001 0.0001 | 1.56 | 7.789 | 23 |
| 204 | Bi 32 | 0.0080 0.0037 0.0180 | 1.84 | 8.433 | 23 |
| 205 | Bi 33 | 0.0037 0.0197 0.0000 | 1.76 | 8.889 | 22 |
| 206 | Bi 33 | 0.0200 0.0001 0.0001 | 1.23 | 6.994 | 23 |
| 207 | Bi 33 | 0.0080 0.0037 0.0180 | 1.20 | 6.453 | 23 |
| 208 | Bi 34 | 0.0037 0.0197 0.0000 | 1.64 | 8.288 | 23 |
| 209 | Bi 34 | 0.0200 0.0001 0.0001 | 1.13 | 6.394 | 23 |
| 210 | Bi 34 | 0.0080 0.0037 0.0180 | 1.37 | 7.248 | 22 |
| 211 | Bi 35 | 0.0037 0.0197 0.0000 | 2.17 | 9.663 | 23 |
| 212 | Bi 35 | 0.0200 0.0001 0.0001 | 1.57 | 6.661 | 22 |
| 213 | Bi 35 | 0.0080 0.0037 0.0180 | 1.52 | 6.976 | 22 |
| 214 | Bi 36 | 0.0037 0.0197 0.0000 | 1.68 | 9.005 | 22 |
| 215 | Bi 36 | 0.0200 0.0001 0.0001 | 1.48 | 7.096 | 23 |
| 216 | Bi 36 | 0.0080 0.0037 0.0180 | 1.91 | 9.194 | 22 |

## The run that the report quotes

```
DAV:  16    -0.627338563705E+03   -0.14508E-04   -0.18015E-04 10528   0.502E-02    0.947E-02
DAV:  17    -0.627338584839E+03   -0.21134E-04   -0.67709E-05 10144   0.421E-02    0.576E-02
DAV:  18    -0.627338606983E+03   -0.22144E-04   -0.11674E-04  7664   0.398E-02    0.176E-02
DAV:  19    -0.627338620298E+03   -0.13316E-04   -0.44278E-05  9352   0.206E-02    0.171E-02
DAV:  20    -0.627338618227E+03    0.20713E-05   -0.20272E-06  4520   0.747E-03    0.133E-02
DAV:  21    -0.627338620553E+03   -0.23263E-05   -0.84212E-06  7440   0.108E-02    0.745E-03
DAV:  22    -0.627338621503E+03   -0.94905E-06   -0.27063E-06  5024   0.687E-03
   1 F= -.62733862E+03 E0= -.62733862E+03  d E =-.203060-100  mag=     1.0000
```

```
  FREE ENERGIE OF THE ION-ELECTRON SYSTEM (eV)
  ---------------------------------------------------
  free  energy   TOTEN  =      -627.33862150 eV

  energy  without entropy=     -627.33862150  energy(sigma->0) =     -627.33862150
 POSITION                                       TOTAL-FORCE (eV/Angst)
 -----------------------------------------------------------------------------------
    -13.49966     -3.05266     -6.54687         0.000718      0.000360     -0.001970
     -4.40386     -5.47859     -0.20626        -0.044322     -0.201127      0.002514
     -6.19029     -4.66208     -6.93507         0.000775     -0.006110     -0.002509
     -5.01816     -5.77082     -3.81048         0.004184     -0.006419      0.006013
     -2.70404     -3.34656     -2.92315        -0.004665     -0.004596     -0.001841
     -6.17920    -10.32609     -9.27432        -0.005899      0.001297      0.000424
     -7.45396    -10.70018     -7.76836         0.002953     -0.002121      0.003273
     -6.11280    -10.68638     -4.23310        -0.004568     -0.001913      0.002493
    -10.16854     -4.57243     -7.49870         0.007712      0.012603      0.010283
     -7.28372     -1.51804     -5.50610         0.007598      0.002744     -0.009738
     -6.17021     -2.45455     -2.03490        -0.000499     -0.009730     -0.000415
     -3.42006     -0.87851     -0.10802        -0.055220     -0.183546     -0.000453
     -7.63220     -7.01412     -5.99391         0.000328      0.010529      0.003619
     -8.73298     -8.38568     -5.00315        -0.001235     -0.008446      0.003124
     -7.03538     -7.89639     -1.69213        -0.003705      0.010558      0.003700
    -10.90908     -1.35826     -5.10778         0.006617      0.009211     -0.002441
    -10.56888     -7.54494     -2.11173        -0.003197      0.002420      0.003297
    -13.29195    -11.83861     -9.00209         0.001954      0.005848     -0.003926
    -10.94058     -9.59761     -7.66196        -0.004914      0.002591     -0.007153
     -9.42717     -3.62413     -2.72155         0.005058     -0.006948      0.004089
     -8.55469     -4.88826     -4.03938        -0.004221      0.008295     -0.000355
    -12.05586     -6.65457     -9.21205        -0.001337     -0.003546     -0.002157
     -3.39715     -8.71860     -3.03210         0.004620      0.003980      0.000322
     -5.15259     -7.05524     -9.41084         0.002834     -0.004983      0.001372
    -14.20924     -8.64950     -6.68328         0.003840     -0.000659      0.002844
    -12.09854     -6.18502     -5.01576        -0.006028      0.002600      0.009791
    -10.36398     -9.99958     -2.96634         0.000214      0.005977     -0.003803
    -10.18945     -1.82412     -0.47142        -0.003857     -0.010597     -0.005913
     -3.95031     -3.19858     -0.06123         0.072137      0.398796      0.016583
     -7.49607    -10.31488     -1.78896         0.016599     -0.007485      0.014799
     -8.84314     -2.95818     -6.50671        -0.006294     -0.009593     -0.015397
     -2.80158     -6.10427     -2.60164         0.015142     -0.008959     -0.030653
     -4.80863     -2.90873     -4.55501         0.004701      0.002898      0.002140
    -13.05529     -9.24713     -9.19028         0.007244     -0.006121     -0.001802
    -12.10662     -9.19427     -5.14187        -0.010542     -0.011219      0.000845
    -14.21088     -5.39159     -8.08538        -0.004725      0.013411     -0.000998
 -----------------------------------------------------------------------------------
    total drift:                               -0.001382      0.007339      0.001815
```

## Frequencies at the wave vectors that the supercell holds, in THz
